# A shear to the peak of the stress for F1-1: Y12ZnSn4

Its self-consistent runs, the preliminary ones and those for corrections included. Energies and band edges depend on the cutoff and k-points, and different programs and functionals share no zero
| Program | Functional | Cutoff (eV) | Cell | Å³/atom | k-points | Energy (eV) | Pressure (GPa) | Largest force (eV/Å) |
| --- | --- | --- | --- | --- | --- | --- | --- | --- |
| Our DFT code | r2scan+rvv10 | 500 | Y12Zn1Sn4 | 28.722 | 27 | −73779.66462 | −0.005 | 0.0037 |
| Our DFT code | r2scan+rvv10 | 500 | Y12Zn1Sn4 | 28.722 | 60 | −73779.66636 | −0.007 | 0.0058 |
| Our DFT code | r2scan+rvv10 | 500 | Y12Zn1Sn4 | 28.722 | 48 | −73779.65878 | 0.041 | 0.0018 |
| Our DFT code | r2scan+rvv10 | 500 | Y12Zn1Sn4 | 29.009 | 48 | −73779.64586 | −0.541 | 0.0014 |
| Our DFT code | r2scan+rvv10 | 500 | Y12Zn1Sn4 | 29.009 | 48 | −73779.64605 | −0.513 | 0.0014 |
| Our DFT code | r2scan+rvv10 | 500 | Y12Zn1Sn4 | 29.009 | 48 | −73779.64490 | −0.496 | 0.0024 |
| Our DFT code | r2scan+rvv10 | 500 | Y12Zn1Sn4 | 28.742 | 48 | −73779.65890 | −0.000 | 0.0003 |
| Our DFT code | r2scan+rvv10 | 500 | Y12Zn1Sn4 | 28.804 | 48 | −73779.53587 | 0.084 | 0.0004 |
| Our DFT code | r2scan+rvv10 | 500 | Y12Zn1Sn4 | 28.852 | 48 | −73779.53589 | −0.001 | 0.0004 |
| Our DFT code | r2scan+rvv10 | 500 | Y12Zn1Sn4 | 28.997 | 48 | −73779.15592 | 0.134 | 0.0023 |
| Our DFT code | r2scan+rvv10 | 500 | Y12Zn1Sn4 | 29.070 | 48 | −73779.15627 | 0.010 | 0.0016 |
| Our DFT code | r2scan+rvv10 | 500 | Y12Zn1Sn4 | 29.288 | 48 | −73778.60275 | 0.294 | 0.0024 |
| Our DFT code | r2scan+rvv10 | 500 | Y12Zn1Sn4 | 29.455 | 48 | −73778.60966 | 0.019 | 0.0070 |
| Our DFT code | r2scan+rvv10 | 500 | Y12Zn1Sn4 | 29.468 | 48 | −73778.61085 | −0.008 | 0.0077 |
| Our DFT code | r2scan+rvv10 | 500 | Y12Zn1Sn4 | 29.868 | 48 | −73778.07651 | 0.264 | 0.0052 |
| Our DFT code | r2scan+rvv10 | 500 | Y12Zn1Sn4 | 29.967 | 48 | −73778.12995 | 0.116 | 0.0050 |
| Our DFT code | r2scan+rvv10 | 500 | Y12Zn1Sn4 | 30.038 | 48 | −73778.13646 | 0.001 | 0.0034 |
| Our DFT code | r2scan+rvv10 | 500 | Y12Zn1Sn4 | 29.268 | 48 | −73778.89488 | −0.043 | 0.0050 |
| Our DFT code | r2scan+rvv10 | 500 | Y12Zn1Sn4 | 29.246 | 48 | −73778.89410 | 0.004 | 0.0071 |
| Our DFT code | r2scan+rvv10 | 500 | Y12Zn1Sn4 | 29.667 | 48 | −73778.33238 | 0.154 | 0.0025 |
| Our DFT code | r2scan+rvv10 | 500 | Y12Zn1Sn4 | 29.737 | 48 | −73778.34346 | 0.038 | 0.0022 |
| Our DFT code | r2scan+rvv10 | 500 | Y12Zn1Sn4 | 29.761 | 48 | −73778.34537 | −0.011 | 0.0081 |
| Our DFT code | r2scan+rvv10 | 500 | Y12Zn1Sn4 | 29.357 | 48 | −73778.75361 | −0.014 | 0.0057 |
| Our DFT code | r2scan+rvv10 | 500 | Y12Zn1Sn4 | 29.614 | 48 | −73778.47435 | −0.010 | 0.0014 |
| Our DFT code | r2scan+rvv10 | 500 | Y12Zn1Sn4 | 29.611 | 48 | −73778.47319 | −0.002 | 0.0074 |
